# A search for the first reaction for F1-34: BaSrMo3PbO9

Its self-consistent runs, the preliminary ones and those for corrections included. Energies and band edges depend on the cutoff and k-points, and different programs and functionals share no zero
| Program | Functional | Cutoff (eV) | Cell | Å³/atom | k-points | Energy (eV) | Pressure (GPa) | Largest force (eV/Å) |
| --- | --- | --- | --- | --- | --- | --- | --- | --- |
| VASP | r2scan+rvv10 (spin) | 500 | Ba2Mo2O8 | 16.756 | 8 | −187.63380 |  | 0.0390 |
| VASP | r2scan+rvv10 | 600 | Ba2Mo2O8 | 16.477 | 5 | −187.66086 | −0.050 | 0.0133 |
| VASP | r2scan+rvv10 | 600 | Ba2Mo2O8 | 16.477 | 24 | −187.66140 | −0.041 | 0.0127 |
| VASP | r2scan+rvv10 (spin) | 500 | Sr4Mo20O32 | 11.743 | 6 | −919.89858 |  | 0.4016 |
| VASP | r2scan+rvv10 | 600 | Sr4Mo20O32 | 11.549 | 6 | −920.15971 | 0.028 | 0.0379 |
| VASP | r2scan+rvv10 | 600 | Sr4Mo20O32 | 11.549 | 22 | −920.16149 | 0.002 | 0.0405 |
| VASP | r2scan+rvv10 (spin) | 500 | Sr4Mo20O32 | 11.549 | 9 | −920.11505 |  | 0.0566 |
| VASP | r2scan+rvv10 | 500 | Sr4Mo20O32 | 11.549 | 9 | −920.11506 |  | 0.0590 |
| VASP | r2scan+rvv10 | 600 | Sr4Mo20O32 | 11.549 | 14 | −920.16128 | 0.003 | 0.0406 |
| VASP | r2scan+rvv10 (spin) | 500 | Sr2Mo2O8 | 14.609 | 14 | −172.21588 |  | 0.2178 |
| VASP | r2scan+rvv10 | 600 | Sr2Mo2O8 | 14.387 | 8 | −172.25520 | 0.133 | 0.0395 |
| VASP | r2scan+rvv10 | 600 | Sr2Mo2O8 | 14.387 | 44 | −172.25638 | 0.126 | 0.0397 |
| VASP | r2scan+rvv10 (spin) | 500 | Pb2Au2 | 25.521 | 12 | −210.30363 |  | 0.0000 |
| VASP | r2scan+rvv10 | 600 | Pb2Au2 | 25.017 | 15 | −210.27939 | −0.046 | 0.0000 |
| VASP | r2scan+rvv10 (spin) | 500 | Pb2Au2 | 25.017 | 32 | −210.31976 |  | 0.0000 |
| VASP | r2scan+rvv10 | 500 | Pb2Au2 | 25.017 | 32 | −210.31976 |  | 0.0000 |
| VASP | r2scan+rvv10 | 600 | Pb2Au2 | 25.017 | 114 | −210.30923 | −0.040 | 0.0000 |
| VASP | r2scan+rvv10 (spin) | 500 | Pb4Au2 | 26.460 | 9 | −321.52851 |  | 0.0801 |
| VASP | r2scan+rvv10 | 600 | Pb4Au2 | 25.813 | 9 | −321.51322 | 0.031 | 0.0026 |
| VASP | r2scan+rvv10 (spin) | 500 | Pb4Au2 | 25.813 | 27 | −321.57856 |  | 0.0594 |
| VASP | r2scan+rvv10 | 500 | Pb4Au2 | 25.813 | 27 | −321.57855 |  | 0.0573 |
| VASP | r2scan+rvv10 | 600 | Pb4Au2 | 25.813 | 40 | −321.57138 | −0.136 | 0.0571 |
| VASP | r2scan+rvv10 (spin) | 500 | Pb4Au4 | 24.244 | 10 | −420.45437 |  | 0.1956 |
| VASP | r2scan+rvv10 | 600 | Pb4Au4 | 23.839 | 15 | −420.81154 | −0.074 | 0.0090 |
| VASP | r2scan+rvv10 (spin) | 500 | Pb4Au4 | 23.839 | 44 | −420.59325 |  | 0.0946 |
| VASP | r2scan+rvv10 | 500 | Pb4Au4 | 23.839 | 44 | −420.59324 |  | 0.0889 |
| VASP | r2scan+rvv10 | 600 | Pb4Au4 | 23.839 | 88 | −420.64513 | −0.014 | 0.0762 |
| VASP | r2scan+rvv10 | 600 | Pb4Au4 | 23.770 | 88 | −420.66515 | 0.040 | 0.0097 |
| VASP | r2scan+rvv10 (spin) | 500 | Pb12Au4 | 27.610 | 6 | −865.30427 |  | 0.0974 |
| VASP | r2scan+rvv10 | 600 | Pb12Au4 | 26.959 | 8 | −865.52118 | 0.001 | 0.0027 |
| VASP | r2scan+rvv10 | 600 | Pb12Au4 | 27.071 | 10 | −865.42995 | −0.006 | 0.0072 |
| VASP | r2scan+rvv10 | 600 | Pb12Au4 | 26.951 | 8 | −865.52081 | 0.012 | 0.0063 |
| VASP | r2scan+rvv10 | 600 | Pb12Au4 | 27.078 | 10 | −865.42977 | −0.022 | 0.0113 |
| VASP | r2scan+rvv10 | 600 | Pb12Au4 | 26.961 | 8 | −865.52086 | 0.021 | 0.0110 |
| VASP | r2scan+rvv10 (spin) | 500 | Ba3Sr1Mo4O16 | 16.220 | 10 | −367.44227 |  | 0.1132 |
| VASP | r2scan+rvv10 | 600 | Ba3Sr1Mo4O16 | 15.952 | 7 | −367.50173 | −0.049 | 0.0254 |
| VASP | r2scan+rvv10 | 600 | Ba3Sr1Mo4O16 | 15.952 | 36 | −367.50181 | −0.061 | 0.0257 |
